# Searches of neighbouring compositions: Er3Bi8Sb

DFT here is VASP in r²SCAN+rVV10. “The potential” is a learned interatomic potential.

ErBi, as DFT relaxed it:
Fm-3m; a 6.226, b 6.226, c 6.226, α 90.0, β 90.0, γ 90.0
Er 4b 0.500 0.000 0.000
Bi 4a 0.000 0.000 0.000
Er has 6 neighbours at 3.11 Å; Bi has 6 neighbours at 3.11 Å.

The relaxation of ErBi on the coarser k-mesh, printed by the script:
step  energy/eV  volume/Å³  force/(eV/Å)  pressure/GPa  cycles
   1  -93.66081     60.976             0         -0.65       9
   2  -93.66102     59.765             0         0.634       9
   3  -93.66211     60.336             0         0.011      11

VASP's OSZICAR for ErBi, on the final 9×9×9 k-mesh:
       N       E                     dE             d eps       ncg     rms          rms(c)
DAV:   1    -0.936851821207E+02   -0.93685E+02   -0.59092E-01  3648   0.973E+00    0.136E+00
DAV:   2    -0.936659201633E+02    0.19262E-01   -0.29724E-02  3200   0.236E+00    0.893E-01
DAV:   3    -0.936651382891E+02    0.78187E-03   -0.71413E-03  3664   0.778E-01    0.362E-01
DAV:   4    -0.936654285649E+02   -0.29028E-03   -0.10593E-03  3456   0.515E-01    0.399E-02
DAV:   5    -0.936654431608E+02   -0.14596E-04   -0.65494E-05  3504   0.112E-01    0.152E-02
DAV:   6    -0.936654403580E+02    0.28028E-05   -0.36038E-06  3360   0.192E-02    0.395E-03
DAV:   7    -0.936654392007E+02    0.11573E-05   -0.14559E-06  3360   0.163E-02    0.414E-03
DAV:   8    -0.936654386241E+02    0.57658E-06   -0.22425E-08  1792   0.197E-03
   1 F= -.93665439E+02 E0= -.93664491E+02  d E =-.189492E-02

Bi, as DFT relaxed it:
R-3m; a 4.528, b 4.528, c 12.037, α 90.0, β 90.0, γ 120.0
Bi 6c 0.000 0.000 0.767
Bi has 6 neighbours at 3.06–3.56 Å.

The relaxation of Bi on the coarser k-mesh, printed by the script:
step   energy/eV  volume/Å³  force/(eV/Å)  pressure/GPa  cycles
   1  -115.73897      73.71        0.0258         -0.84       9
   2  -115.74498     72.238        0.0727        -0.457       9
   3  -115.74702     70.928        0.0179         0.108       9
   4  -115.74729     71.253         0.003         0.017      10

VASP's OSZICAR for Bi, on the final 9×10×8 k-mesh:
       N       E                     dE             d eps       ncg     rms          rms(c)
DAV:   1    -0.115738957875E+03   -0.11574E+03   -0.39924E-01 30664   0.118E+01    0.359E-01
DAV:   2    -0.115739669736E+03   -0.71186E-03   -0.25602E-02 36060   0.219E+00    0.211E-01
DAV:   3    -0.115740140295E+03   -0.47056E-03   -0.30769E-03 35984   0.853E-01    0.762E-02
DAV:   4    -0.115740250332E+03   -0.11004E-03   -0.16896E-04 33220   0.203E-01    0.285E-02
DAV:   5    -0.115740265076E+03   -0.14745E-04   -0.33732E-05 32004   0.566E-02    0.408E-03
DAV:   6    -0.115740266153E+03   -0.10767E-05   -0.14826E-06 27898   0.131E-02    0.181E-03
DAV:   7    -0.115740266861E+03   -0.70761E-06   -0.26646E-07 17068   0.595E-03    0.585E-04
DAV:   8    -0.115740267071E+03   -0.20999E-06   -0.94704E-08 16560   0.618E-03
   1 F= -.11574027E+03 E0= -.11574004E+03  d E =-.450374E-03

The lowest states of the two searches for Er6Bi17Sb2, in the potential:
group  atoms  Å³/atom  meV/atom
Cm        25    30.25       0.0
Cm        25    30.25       0.6
Cm        25    30.29       1.6
P1        50    30.28       2.3
Cm        25    30.27       2.5
P1        50    30.76       4.1
Pm        50    30.94       4.2
P1        50    30.76       4.5
P1        50    31.09       6.3
Pm        50    30.94       7.9
Pm        50    30.53       8.0
Cm        50    30.35      11.5

The lowest of them:
Cm; a 45.190, b 4.254, c 7.887, α 90.0, β 94.0, γ 90.0
Er 2a 0.380 0.500 0.781
Er 2a 0.061 0.000 0.157
Er 2a 0.016 0.000 0.628
Er 2a 0.422 0.500 0.302
Er 2a 0.133 0.500 0.676
Er 2a 0.309 0.000 0.268
Bi 2a 0.332 0.000 0.907
Bi 2a 0.316 0.500 0.564
Bi 2a 0.125 0.000 0.374
Bi 2a 0.206 0.500 0.691
Bi 2a 0.234 0.000 0.246
Bi 2a 0.022 0.500 0.938
Bi 2a 0.418 0.000 0.997
Bi 2a 0.469 0.000 0.465
Bi 2a 0.266 0.500 0.045
Bi 2a 0.175 0.000 0.898
Bi 2a 0.174 0.500 0.324
Bi 2a 0.266 0.000 0.612
Bi 2a 0.084 0.000 0.775
Bi 2a 0.380 0.000 0.472
Bi 2a 0.060 0.500 0.460
Bi 2a 0.449 0.500 0.744
Bi 2a 0.491 0.500 0.186
Sb 2a 0.107 0.500 0.029
Sb 2a 0.356 0.500 0.159
Er has 9 to 12 neighbours at 3.09–4.25 Å; Bi has 4 to 8 neighbours at 3.06–3.63 Å; Sb has 5 or 6 neighbours at 3.06–3.24 Å.

The lowest states of the two searches for Er3Bi9Sb, in the potential:
group  atoms  Å³/atom  meV/atom
Cm        13    30.43       0.0
Cm        26    30.05       0.8
P1        26    30.62       1.6
Pm        26    30.46       2.3
Pm        52    30.03       2.4
Cm        26    30.04       2.5
P1        26    30.28       3.4
Cm        52    29.82       3.7
Cm        26    30.00       3.8
Cm        13    28.82       4.6
P1        26    30.65       4.7
P1        52    30.33       7.5

The lowest of them:
Cm; a 19.644, b 4.226, c 9.597, α 90.0, β 96.7, γ 90.0
Er 2a 0.160 0.000 0.034
Er 2a 0.270 0.500 0.564
Er 2a 0.493 0.500 0.710
Bi 2a 0.375 0.000 0.695
Bi 2a 0.412 0.500 0.380
Bi 2a 0.364 0.000 0.018
Bi 2a 0.030 0.500 0.475
Bi 2a 0.154 0.000 0.668
Bi 2a 0.155 0.500 0.295
Bi 2a 0.277 0.000 0.304
Bi 2a 0.493 0.500 0.093
Bi 2a 0.250 0.500 0.885
Sb 2a 0.062 0.500 0.905
Er has 9 neighbours at 3.03–3.68 Å; Bi has 5 to 8 neighbours at 3.11–4.03 Å; Sb has 4 neighbours at 3.03–3.04 Å.

The lowest states of the two searches for Er6Bi15Sb2, in the potential:
group  atoms  Å³/atom  meV/atom
Pm        46    29.76       0.0
Pm        46    29.81       0.1
Cm        23    29.56       0.2
Pm        46    29.79       0.5
P1        46    29.61       2.4
Pm        46    29.82       2.9
P1        23    29.84       4.4
P1        46    29.84       5.0
P1        46    29.75       5.0
P1        46    29.80       5.2
P1        23    29.77       5.5
C2        23    29.84       5.9

The lowest of them:
Pm; a 13.289, b 4.203, c 24.781, α 90.0, β 98.6, γ 90.0
Er 1b 0.443 0.500 0.513
Er 1b 0.038 0.500 0.776
Er 1a 0.312 0.000 0.645
Er 1a 0.725 0.000 0.892
Er 1b 0.122 0.500 0.944
Er 1a 0.640 0.000 0.715
Er 1b 0.450 0.500 0.016
Er 1b 0.036 0.500 0.276
Er 1a 0.318 0.000 0.146
Er 1a 0.727 0.000 0.387
Er 1b 0.124 0.500 0.445
Er 1a 0.645 0.000 0.211
Bi 1a 0.431 0.000 0.778
Bi 1b 0.621 0.500 0.807
Bi 1b 0.327 0.500 0.880
Bi 1b 0.486 0.500 0.653
Bi 1b 0.683 0.500 0.487
Bi 1a 0.064 0.000 0.671
Bi 1a 0.275 0.000 0.008
Bi 1a 0.941 0.000 0.981
Bi 1b 0.822 0.500 0.682
Bi 1a 0.593 0.000 0.584
Bi 1a 0.858 0.000 0.782
Bi 1a 0.844 0.000 0.583
Bi 1b 0.901 0.500 0.880
Bi 1b 0.148 0.500 0.581
Bi 1b 0.245 0.500 0.731
Bi 1a 0.512 0.000 0.929
Bi 1a 0.437 0.000 0.277
Bi 1b 0.622 0.500 0.302
Bi 1b 0.324 0.500 0.378
Bi 1b 0.494 0.500 0.148
Bi 1b 0.694 0.500 0.997
Bi 1a 0.076 0.000 0.173
Bi 1a 0.268 0.000 0.513
Bi 1a 0.949 0.000 0.477
Bi 1b 0.822 0.500 0.186
Bi 1b 0.914 0.500 0.076
Bi 1b 0.902 0.500 0.379
Bi 1b 0.167 0.500 0.076
Bi 1b 0.244 0.500 0.231
Bi 1a 0.514 0.000 0.427
Sb 1a 0.142 0.000 0.857
Sb 1a 0.144 0.000 0.357
Sb 1a 0.602 0.000 0.080
Sb 1a 0.860 0.000 0.281
Er has 9 to 12 neighbours at 3.05–4.20 Å; Bi has 3 to 8 neighbours at 3.10–3.66 Å; Sb has 4 to 8 neighbours at 3.05–3.37 Å.

The lowest states of the two searches for Er7Bi15Sb2, in the potential:
group  atoms  Å³/atom  meV/atom
P1        48    30.45       0.0
P1        48    30.32       2.6
P1        48    30.98       2.6
P1        48    30.33       3.2
P1        48    30.29       4.3
P1        48    30.60       4.5
P1        48    29.08      10.3
P1        24    29.02      11.1
P1        24    29.08      11.2
P1        24    29.18      13.8
P1        24    29.04      13.8
P1        48    29.20      14.2

The lowest of them:
P1; a 4.426, b 4.437, c 74.425, α 89.0, β 89.5, γ 89.9
Er 0.031 0.772 0.486
Er 0.548 0.295 0.364
Er 0.043 0.795 0.403
Er 0.537 0.284 0.445
Er 0.599 0.578 0.014
Er 0.105 0.011 0.969
Er 0.621 0.551 0.849
Er 0.117 0.038 0.888
Er 0.165 0.030 0.803
Er 0.611 0.525 0.930
Er 0.017 0.748 0.601
Er 0.675 0.548 0.733
Er 0.526 0.263 0.532
Er 0.019 0.230 0.682
Bi 0.056 0.004 0.273
Bi 0.531 0.272 0.488
Bi 0.555 0.535 0.280
Bi 0.054 0.060 0.316
Bi 0.037 0.784 0.445
Bi 0.553 0.526 0.323
Bi 0.099 0.083 0.011
Bi 0.068 0.080 0.226
Bi 0.582 0.540 0.146
Bi 0.089 0.068 0.094
Bi 0.589 0.598 0.103
Bi 0.085 0.073 0.137
Bi 0.566 0.540 0.235
Bi 0.593 0.358 0.057
Bi 0.072 0.065 0.183
Bi 0.571 0.598 0.192
Bi 0.093 0.817 0.050
Bi 0.192 0.515 0.767
Bi 0.123 0.051 0.846
Bi 0.605 0.513 0.972
Bi 0.695 0.018 0.767
Bi 0.665 0.527 0.808
Bi 0.027 0.765 0.526
Bi 0.180 0.048 0.724
Bi 0.519 0.325 0.651
Bi 0.515 0.243 0.610
Bi 0.018 0.802 0.645
Bi 0.522 0.756 0.568
Bi 0.513 0.733 0.692
Bi 0.022 0.255 0.568
Sb 0.543 0.295 0.405
Sb 0.049 0.801 0.362
Sb 0.617 0.537 0.889
Sb 0.111 0.025 0.929
Er has 6 to 9 neighbours at 2.99–3.69 Å; Bi has 5 to 8 neighbours at 3.04–3.69 Å; Sb has 5 or 6 neighbours at 2.99–3.16 Å.
